# Phonons of Cu2O in DFT: FeCuNiO3

Calculated with VASP (r²SCAN+rVV10) and phonopy.

## The displacements

| Run | Atom | Displacement (Å) | Energy above the undisplaced cell (meV) | Restoring force over displacement (eV/Å²) | Electronic steps |
| --- | --- | --- | --- | --- | --- |
| 1 | O 1 | 0.0141 0.0141 0.0000 | 4.39 | 18.440 | 13 |
| 2 | Cu 33 | 0.0141 0.0141 0.0000 | 4.06 | 18.604 | 14 |
| 3 | O 1 | −0.0141 −0.0141 0.0000 | 4.39 | 18.424 | 14 |
| 4 | Cu 33 | −0.0141 −0.0141 0.0000 | 4.92 | 19.282 | 14 |

## The run that the report quotes

```
DAV:   8    -0.906544493652E+03   -0.88393E-03   -0.96906E-03  9096   0.509E-01    0.414E-01
DAV:   9    -0.906544454126E+03    0.39526E-04   -0.22450E-03  7352   0.332E-01    0.240E-01
DAV:  10    -0.906544552588E+03   -0.98461E-04   -0.14281E-03 11536   0.107E-01    0.901E-02
DAV:  11    -0.906544564467E+03   -0.11880E-04   -0.10245E-04  7320   0.646E-02    0.365E-02
DAV:  12    -0.906544566599E+03   -0.21316E-05   -0.37745E-05  8040   0.408E-02    0.255E-02
DAV:  13    -0.906544563382E+03    0.32165E-05   -0.17426E-05  5904   0.304E-02    0.210E-02
DAV:  14    -0.906544561821E+03    0.15615E-05   -0.41354E-06  3904   0.109E-02
   1 F= -.90654456E+03 E0= -.90654456E+03  d E =-.140244E-13
```

```
  FREE ENERGIE OF THE ION-ELECTRON SYSTEM (eV)
  ---------------------------------------------------
  free  energy   TOTEN  =      -906.54456182 eV

  energy  without entropy=     -906.54456182  energy(sigma->0) =     -906.54456182
 POSITION                                       TOTAL-FORCE (eV/Angst)
 -----------------------------------------------------------------------------------
      8.46706     -4.23353      0.00000        -0.002223      0.000888      0.000027
      4.23353      4.23353      0.00000        -0.122696     -0.122696      0.111806
      8.46706      4.23353      0.00000         0.000986      0.000415     -0.000508
      4.23353     -4.23353      0.00000         0.000400      0.000400     -0.000324
      8.46706      0.00000      0.00000         0.000075      0.000075     -0.000428
     12.70060      0.00000      0.00000         0.000415      0.000986     -0.000508
      0.00000      0.00000      0.00000         0.000798      0.000798     -0.000216
      4.23353      0.00000      0.00000         0.000888     -0.002223      0.000027
      8.46706     -4.23353      4.23353         0.000613     -0.000564     -0.000465
     12.70060     -4.23353      4.23353        -0.000640     -0.000640     -0.003890
      8.46706      4.23353      4.23353         0.000265      0.000340     -0.000003
     12.70060      4.23353      4.23353         0.000328      0.000328     -0.000897
      8.46706      0.00000      4.23353         0.000174      0.000174     -0.000135
     12.70060      0.00000      4.23353         0.000340      0.000265     -0.000003
     16.93413      0.00000      4.23353         0.000664      0.000664     -0.000438
      4.23353      0.00000      4.23353        -0.000564      0.000613     -0.000465
     10.58383     -6.35030      2.11677        -0.131726     -0.131726      0.124180
      6.35030      2.11677      2.11677        -0.002155      0.000911      0.000047
     10.58383      2.11677      2.11677         0.000402      0.000402     -0.000272
     14.81736      2.11677      2.11677         0.000962      0.000447     -0.000323
     10.58383     -2.11677      2.11677         0.000911     -0.002155      0.000047
     14.81736     -2.11677      2.11677         0.000918      0.000918     -0.000240
     10.58383      6.35030      2.11677         0.000447      0.000962     -0.000323
      6.35030     -2.11677      2.11677         0.000167      0.000167     -0.000510
     19.05089      2.11677      6.35030         0.000392      0.000392     -0.000894
     14.81736     -6.35030      6.35030         0.000307      0.000409      0.000034
     10.58383      2.11677      6.35030        -0.000501     -0.000501     -0.004145
     14.81736      2.11677      6.35030         0.000696     -0.000637     -0.000467
     10.58383     -2.11677      6.35030         0.000409      0.000307      0.000034
     14.81736     -2.11677      6.35030         0.000188      0.000188     -0.000193
     19.05089     -2.11677      6.35030        -0.000637      0.000696     -0.000467
     14.81736      6.35030      6.35030         0.000631      0.000631     -0.000412
     11.62807     -5.30606      1.05838         0.272685      0.272685     -0.247848
      7.40868      3.17515      1.05838         0.020607      0.021356     -0.021094
     11.64221      3.17515      1.05838         0.021037      0.021037     -0.021075
      7.40868     -5.29192      1.05838         0.020539      0.021388     -0.021125
     11.64221     -1.05838      1.05838         0.021356      0.020607     -0.021094
     15.87575     -1.05838      1.05838         0.020489      0.020489     -0.020836
      3.17515     -1.05838      1.05838         0.021388      0.020539     -0.021125
      7.40868     -1.05838      1.05838         0.021366      0.021366     -0.021375
     11.64221     -5.29192      5.29192         0.021013      0.021013     -0.021562
     15.87575     -5.29192      5.29192         0.021463      0.021391     -0.021122
     11.64221      3.17515      5.29192         0.020989      0.020989     -0.021539
     15.87575      3.17515      5.29192         0.020602      0.020989     -0.020695
     11.64221     -1.05838      5.29192         0.021391      0.021463     -0.021122
     15.87575     -1.05838      5.29192         0.021086      0.021086     -0.021081
     20.10928     -1.05838      5.29192         0.020989      0.020602     -0.020695
      7.40868     -1.05838      5.29192         0.021080      0.021080     -0.021079
      9.52545     -5.29192      3.17515        -0.027455      0.027572      0.027198
     13.75898     -5.29192      3.17515        -0.019406      0.021053      0.021654
      9.52545      3.17515      3.17515        -0.020779      0.021233      0.020753
     13.75898      3.17515      3.17515        -0.021073      0.021565      0.021085
      9.52545     -1.05838      3.17515        -0.020743      0.021093      0.020809
     13.75898     -1.05838      3.17515        -0.020626      0.020840      0.020426
     17.99251     -1.05838      3.17515        -0.020558      0.021258      0.020606
      5.29192     -1.05838      3.17515        -0.020566      0.020974      0.020737
     17.99251      3.17515      7.40868        -0.021042      0.021548      0.021085
     13.75898     -5.29192      7.40868        -0.020779      0.021251      0.020763
     17.99251     -5.29192      7.40868        -0.019520      0.021013      0.021505
     13.75898      3.17515      7.40868        -0.027366      0.027555      0.027042
      9.52545     -1.05838      7.40868        -0.020740      0.020917      0.020477
     13.75898     -1.05838      7.40868        -0.020744      0.021081      0.020775
     17.99251     -1.05838      7.40868        -0.020644      0.021052      0.020756
     22.22604     -1.05838      7.40868        -0.020504      0.021248      0.020617
     11.64221     -7.40868      3.17515         0.027572     -0.027455      0.027198
      7.40868      1.05838      3.17515         0.021093     -0.020743      0.020809
     11.64221      1.05838      3.17515         0.021233     -0.020779      0.020753
     15.87575      1.05838      3.17515         0.021258     -0.020558      0.020606
     11.64221     -3.17515      3.17515         0.021053     -0.019406      0.021654
     15.87575     -3.17515      3.17515         0.020840     -0.020626      0.020426
     11.64221      5.29191      3.17515         0.021565     -0.021073      0.021085
      7.40868     -3.17515      3.17515         0.020974     -0.020566      0.020737
     20.10928      1.05838      7.40868         0.021548     -0.021042      0.021085
     15.87575     -7.40868      7.40868         0.020917     -0.020740      0.020477
     11.64221      1.05838      7.40868         0.021013     -0.019520      0.021505
     15.87575      1.05838      7.40868         0.021052     -0.020644      0.020756
     11.64221     -3.17515      7.40868         0.021251     -0.020779      0.020763
     15.87575     -3.17515      7.40868         0.021081     -0.020744      0.020775
     20.10928     -3.17515      7.40868         0.027555     -0.027366      0.027042
     15.87575      5.29191      7.40868         0.021248     -0.020504      0.020617
      9.52545     -7.40868      1.05838        -0.029556     -0.029556     -0.025643
      5.29192      1.05838      1.05838        -0.020320     -0.020414     -0.021051
      9.52545      1.05838      1.05838        -0.020803     -0.020803     -0.021318
     13.75898      1.05838      1.05838        -0.021072     -0.021103     -0.021477
      9.52545     -3.17515      1.05838        -0.020414     -0.020320     -0.021051
     13.75898     -3.17515      1.05838        -0.029176     -0.029176     -0.025516
      9.52545      5.29191      1.05838        -0.021103     -0.021072     -0.021477
      5.29192     -3.17515      1.05838        -0.020776     -0.020776     -0.021251
     17.99251      1.05838      5.29192        -0.020544     -0.020544     -0.021445
     13.75898     -7.40868      5.29192        -0.020565     -0.020701     -0.020986
      9.52545      1.05838      5.29192        -0.020584     -0.020584     -0.021052
     13.75898      1.05838      5.29192        -0.020687     -0.020603     -0.020994
      9.52545     -3.17515      5.29192        -0.020701     -0.020565     -0.020986
     13.75898     -3.17515      5.29192        -0.020597     -0.020597     -0.021079
     17.99251     -3.17515      5.29192        -0.020603     -0.020687     -0.020994
     13.75898      5.29191      5.29192        -0.020523     -0.020523     -0.021467
 -----------------------------------------------------------------------------------
    total drift:                               -0.022394     -0.022577      0.021074
```

## Frequencies at the wave vectors that the supercell holds, in THz

(0.000, 0.500, 0.000): 0.88 0.88 2.35 2.35 2.54 2.54 2.99 2.99 3.00 3.00 7.37 7.37 17.04 17.04 18.54 18.54 19.20 19.20

(0.250, 0.250, −0.250): 1.32 1.32 2.28 2.55 2.55 2.62 2.71 2.71 3.75 3.75 4.94 9.27 16.62 16.62 18.39 18.66 19.51 19.51

(0.500, 0.000, 0.500): 1.45 1.45 2.54 2.54 2.62 2.62 2.68 2.68 3.03 3.03 7.44 7.44 17.04 17.04 18.45 18.45 19.21 19.21

(0.500, 0.500, 0.500): 2.05 2.05 2.05 2.46 2.46 2.46 3.50 3.50 3.50 3.53 3.53 11.02 16.27 16.27 16.27 19.75 19.75 19.75

Further known sources of error: the phonons' missing dipole–dipole term.
